# Excerpts of the DFT runs: Y12ZnSn4

Calculated with VASP (r²SCAN+rVV10).

Y12ZnSn4 is treated as an alloy, with no charges.

VASP, the last line of OSZICAR for every state that had DFT:
polymorph F1, state F1-1, 17 atoms: 1 F= -.35568189E+03 E0= -.35564576E+03  d E =-.722583E-01
    E0 / atoms = -355.64576 / 17 = -20.92034 eV
polymorph F1, state F1-3, 34 atoms: 1 F= -.71122055E+03 E0= -.71115791E+03  d E =-.125262E+00
    E0 / atoms = -711.15791 / 34 = -20.91641 eV
polymorph F2, state F2-1, 34 atoms: 1 F= -.71115427E+03 E0= -.71107336E+03  d E =-.161829E+00
    E0 / atoms = -711.07336 / 34 = -20.91392 eV
polymorph F2, state F2-2, 34 atoms: 1 F= -.71115405E+03 E0= -.71107293E+03  d E =-.162248E+00
    E0 / atoms = -711.07293 / 34 = -20.91391 eV
polymorph F2, state F2-3, 34 atoms: 1 F= -.71115326E+03 E0= -.71107166E+03  d E =-.163184E+00
    E0 / atoms = -711.07166 / 34 = -20.91387 eV
polymorph F1, state F1-5, 34 atoms: 1 F= -.71099584E+03 E0= -.71092700E+03  d E =-.137667E+00
    E0 / atoms = -710.92700 / 34 = -20.90962 eV
polymorph F3, state F3-1, 34 atoms: 1 F= -.71100722E+03 E0= -.71091108E+03  d E =-.192285E+00
    E0 / atoms = -710.91108 / 34 = -20.90915 eV
polymorph F3, state F3-5, 34 atoms: 1 F= -.71070372E+03 E0= -.71061531E+03  d E =-.176830E+00
    E0 / atoms = -710.61531 / 34 = -20.90045 eV
polymorph F1, state F1-SQS, 34 atoms: 1 F= -.71056293E+03 E0= -.71050330E+03  d E =-.119251E+00
    E0 / atoms = -710.50330 / 34 = -20.89716 eV
polymorph S16, state S16, 17 atoms: 1 F= -.35525153E+03 E0= -.35521037E+03  d E =-.823269E-01
    E0 / atoms = -355.21037 / 17 = -20.89473 eV
polymorph F2, state F2-34, 34 atoms: 1 F= -.71012027E+03 E0= -.71003808E+03  d E =-.164379E+00
    E0 / atoms = -710.03808 / 34 = -20.88347 eV
The same for the competing phases that are in no reaction up to 1200 K:
Zn (a lone atom), 1 atom: 1 F= -.68214207E+01 E0= -.68214207E+01  d E =-.700924E-14
    E0 / atoms = -6.82142 / 1 = -6.82142 eV

VASP's OSZICAR for state F2-3:
       N       E                     dE             d eps       ncg     rms          rms(c)
DAV:   1    -0.711343745744E+03   -0.71134E+03   -0.11651E+01 14260   0.151E+01    0.104E+01
DAV:   2    -0.711184680770E+03    0.15906E+00   -0.22187E+00 17620   0.108E+01    0.739E+00
DAV:   3    -0.711126451764E+03    0.58229E-01   -0.54552E-01 18028   0.495E+00    0.597E+00
DAV:   4    -0.711146634280E+03   -0.20183E-01   -0.18652E-01 18004   0.325E+00    0.250E+00
DAV:   5    -0.711153715278E+03   -0.70810E-02   -0.95262E-02 18156   0.220E+00    0.105E+00
DAV:   6    -0.711152553328E+03    0.11620E-02   -0.28200E-02 18132   0.147E+00    0.496E-01
DAV:   7    -0.711153060830E+03   -0.50750E-03   -0.86204E-03 18140   0.625E-01    0.256E-01
DAV:   8    -0.711153212422E+03   -0.15159E-03   -0.31505E-03 18164   0.434E-01    0.113E-01
DAV:   9    -0.711153270102E+03   -0.57680E-04   -0.10232E-03 17900   0.257E-01    0.684E-02
DAV:  10    -0.711153239517E+03    0.30585E-04   -0.41055E-04 11780   0.145E-01    0.168E-02
DAV:  11    -0.711153249546E+03   -0.10029E-04   -0.15326E-04  9956   0.108E-01    0.105E-02
DAV:  12    -0.711153256915E+03   -0.73690E-05   -0.68423E-05  9068   0.777E-02
   1 F= -.71115326E+03 E0= -.71107166E+03  d E =-.163184E+00

VASP's OUTCAR for state F2-3, positions and forces, with the atoms in the order Zn Zn Y Y Y Y Y Y Y Y Y Y Y Y Y Y Y Y Y Y Y Y Y Y Y Y Sn Sn Sn Sn Sn Sn Sn Sn:
 POSITION                                       TOTAL-FORCE (eV/Angst)
 -----------------------------------------------------------------------------------
     -5.62177     -0.00000     -1.60775         0.022099     -0.000000     -0.002356
     -3.42208     -4.61437     -0.42519         0.006216     -0.000000     -0.022109
     -6.20893     -0.00000    -10.27367         0.014003      0.000000     -0.005403
     -5.25570      4.61437     -9.16051        -0.004349     -0.000000     -0.012996
     -0.05680     -2.34691     -5.06369         0.001016      0.002132     -0.001486
     -0.05680     -6.88183     -5.06369         0.001016     -0.002132     -0.001486
     -8.41121      4.61437     -7.11700        -0.000366     -0.000000     -0.006944
     -8.31962      0.00000     -7.11711         0.007988      0.000000      0.004172
     -2.05413     -0.00000     -2.99906         0.005602      0.000000      0.004767
     -2.09963     -4.61437     -3.02231        -0.007804      0.000000      0.004179
     -2.11669     -0.00000     -7.04498        -0.006507      0.000000      0.011999
     -2.14250     -4.61437     -7.17300         0.010818     -0.000000     -0.002914
     -8.35302      0.00000     -2.96107        -0.012952      0.000000      0.006220
     -5.17876      2.65915     -2.45582        -0.004092     -0.009989      0.012774
     -5.25975      4.61437     -5.31655        -0.007124     -0.000000     -0.020907
     -5.26207     -0.00000     -4.85060        -0.007803      0.000000      0.012572
    -10.15129     -0.00000    -10.24579         0.015592     -0.000000     -0.008339
     -0.28344     -0.00000    -10.26702         0.000287      0.000000      0.011777
     -2.68085     -2.65978    -10.25859        -0.011218      0.006073     -0.003640
     -5.19401      1.88123     -7.61272        -0.009675      0.005203      0.001650
     -5.17876     -2.65915     -2.45582        -0.004092      0.009989      0.012774
     -7.83627      6.48468    -10.26154        -0.002363      0.008537      0.005362
     -2.68085      2.65978    -10.25859        -0.011218     -0.006073     -0.003640
     -5.19401     -1.88123     -7.61272        -0.009675     -0.005203      0.001650
     -8.32450      4.61437     -3.00758         0.021235     -0.000000     -0.005139
     -7.83627      2.74406    -10.26154        -0.002363     -0.008537      0.005362
     -7.33018     -2.31271     -5.04138        -0.002071      0.004517     -0.000811
     -0.06435     -2.29210     -1.97245        -0.000700      0.000627      0.001364
     -0.09955     -2.30428     -8.16551        -0.003177      0.007512      0.002002
     -3.14610      2.30104     -5.01903         0.003813     -0.003404     -0.001503
     -3.14610     -2.30104     -5.01903         0.003813      0.003404     -0.001503
     -0.09955      2.30428     -8.16551        -0.003177     -0.007512      0.002002
     -0.06435     -6.93664     -1.97245        -0.000700     -0.000627      0.001364
     -7.33018      2.31271     -5.04138        -0.002071     -0.004517     -0.000811
 -----------------------------------------------------------------------------------
    total drift:                                0.006227     -0.000181     -0.012942
